# Thermoelectric transport: LiScAlPbBr9, polymorph F3

The nominal charges in LiScAlPbBr9 are Li +1, Sc +3, Al +3, Pb +2 and Br -1.

Seebeck coefficient from the bands alone at 300 K, by net doping, for F3-1 with a gap of 5.50 eV, in μV/K (VASP, r²SCAN without spin–orbit coupling; BoltzTraP2; ± is the largest change with a tenth of the k-points left out)
| State | Carriers | 10¹⁸ per cm³ | 10¹⁹ | 10²⁰ | 10¹⁹, with the rate following the density of states |
| --- | --- | --- | --- | --- | --- |
| F3-1 | holes (too heavy for band transport) | +668 | +470 ± 2 | +274 | +416 |
| F3-1 | electrons (too heavy for band transport) | −678 | −479 ± 1 | −280 | −468 |

No power factor or zT
Neither is given for holes and electrons, since their scattering wasn't calculated.
